# Thermoelectric transport: Hg2Ge3Ru3Pb4F44, polymorph S150

The nominal charges in Hg2Ge3Ru3Pb4F44 are Hg +2, Ge +4, Ru +4, Pb +4 and F -1.

Seebeck coefficient from the bands alone at 300 K, by net doping, for S150 with a gap of 1.32 eV, in μV/K (VASP, r²SCAN+U without spin–orbit coupling; BoltzTraP2; ± is the largest change with a tenth of the k-points left out)
| State | Carriers | 10¹⁸ per cm³ | 10¹⁹ | 10²⁰ | 10¹⁹, with the rate following the density of states |
| --- | --- | --- | --- | --- | --- |
| S150 | electrons (too heavy for band transport) | −626 | −428 ± 1 | −235 | −417 |

Flat bands
The holes of S150 have a mass over 30, so a band's Seebeck coefficient doesn't apply to them.

Spins
U − J is 2.1 eV on Ru d, as fixed by matching HSE06's moment in this compound. The moments were started opposed, as in the lowest of the calculated orders that fit this cell, and the cell ended with 2.0 μB. That state is kept at every temperature. That parts the two spins' edges by 733 meV for holes and 71 meV for electrons. Once heat disorders the moments both spins would count alike, which can double a band's effective density of states and add up to (k/e) ln 2 to the size of its Seebeck coefficient.

No power factor or zT
Neither is given for holes and electrons, since their scattering wasn't calculated.

These sums stopped too short a way from the chemical potential, and so left out some carriers at light dopings. With them, the worst values change as follows, in μV/K, and their neighbours by less: +767 (holes, 600 K, 10¹⁷ per cm³, with the rate following the density of states) becomes +712.
